# Inelastic neutron scattering: LiGaPdI4, polymorph S41

The nominal charges in LiGaPdI4 are Li +1, Ga +1, Pd +2 and I -1.

Inelastic neutron scattering of polymorph S41: peaks of a powder's coherent one-phonon spectrum at 20 K, from the learned potential's phonons, averaged over Q from 2 to 10 1/Å
A peak is a bin, 0.46 meV wide, that stands over three combined standard errors above the dip between it and any higher one. The search starts after the first bin that lies wholly above 0.1 THz, and at most the ten highest are listed.
| Energy (meV) | THz | S (fm² per meV and atom) | Standard error of S over ten batches of directions |
| --- | --- | --- | --- |
| 5.3 | 1.29 | 0.2766 | ±0.0059 |
| 7.6 | 1.85 | 0.2541 | ±0.0054 |
| 8.6 | 2.07 | 0.1959 | ±0.0039 |
| 12.3 | 2.97 | 0.1150 | ±0.0025 |
| 15.0 | 3.64 | 0.0618 | ±0.0015 |
| 16.9 | 4.09 | 0.1061 | ±0.0033 |
| 18.7 | 4.53 | 0.0688 | ±0.0024 |
| 27.1 | 6.55 | 0.0406 | ±0.0014 |
| 28.0 | 6.77 | 0.0594 | ±0.0021 |
| 29.9 | 7.22 | 0.0496 | ±0.0020 |

Limits and warnings
The bars cover the sampling alone. Incoherent scattering, absorption, scattering by several phonons and the modes' widths are left out, as is which Q and E an instrument can reach.
In S41 44% of the rms force at 600 K isn't harmonic, so its values at that temperature and above are rough.
For Li in S41 52% of the rms force isn't harmonic at 300 K, so that element's motion is rough from there.
No separate long-range electric term is added to the phonons, so the splitting of longitudinal from transverse optical modes is missing at Γ and rough near it.

Wall time and hardware
The phonons, the pair distributions and the neutron spectra together, in the learned potential, for S41 (14 atoms in the cell): 16 s on one H100 and 20 CPU cores, both shared with up to five other calculations.
